# A search under pressure: EuAs3W3O18

DFT here is VASP in r²SCAN+rVV10.

P1 at 10 GPa, as DFT relaxed it:
P1; a 6.367, b 6.815, c 6.832, α 96.2, β 94.5, γ 114.9
Eu 0.004 0.458 0.964
As 0.507 0.993 0.800
As 0.043 0.392 0.484
As 0.500 0.493 0.788
W 0.938 0.852 0.686
W 0.537 0.500 0.268
W 0.465 0.984 0.287
O 0.417 0.900 0.540
O 0.609 0.099 0.058
O 0.222 0.979 0.834
O 0.198 0.806 0.151
O 0.404 0.710 0.847
O 0.599 0.779 0.241
O 0.991 0.902 0.452
O 0.202 0.323 0.659
O 0.189 0.466 0.294
O 0.604 0.607 0.562
O 0.371 0.393 0.007
O 0.789 0.668 0.903
O 0.802 0.500 0.232
O 0.998 0.578 0.637
O 0.397 0.222 0.349
O 0.604 0.281 0.757
O 0.811 0.041 0.779
O 0.799 0.172 0.420
Eu has 10 O at 2.33–2.78 Å (uncounted ones from 2.86); As has 4 or 6 O at 1.62–1.86 Å; W has 6 O at 1.70–2.15 Å.

VASP's OSZICAR for P1 at 10 GPa, and the stress from its OUTCAR, to which the script adds a correction for the finite basis (the Pulay stress):
       N       E                     dE             d eps       ncg     rms          rms(c)
DAV:   1     0.476131375225E+04    0.47613E+04   -0.93957E+04 35056   0.597E+03
DAV:   2     0.994476344869E+03   -0.37668E+04   -0.34079E+04 23232   0.174E+03
DAV:   3    -0.308412457173E+03   -0.13029E+04   -0.11877E+04 26920   0.536E+02
DAV:   4    -0.486539168730E+03   -0.17813E+03   -0.17269E+03 27488   0.209E+02
DAV:   5    -0.496495633822E+03   -0.99565E+01   -0.97677E+01 29600   0.527E+01
DAV:   6    -0.496932224208E+03   -0.43659E+00   -0.43338E+00 31600   0.102E+01    0.935E+01
DAV:   7    -0.400893919134E+03    0.96038E+02   -0.32062E+01 33552   0.380E+01    0.819E+01
DAV:   8    -0.393132987227E+03    0.77609E+01   -0.49055E+01 33728   0.383E+01    0.681E+01
DAV:   9    -0.393521202866E+03   -0.38822E+00   -0.11275E+01 29800   0.479E+01    0.460E+01
DAV:  10    -0.393315046045E+03    0.20616E+00   -0.28974E+00 31424   0.100E+01    0.208E+01
DAV:  11    -0.393254126687E+03    0.60919E-01   -0.79715E-01 31816   0.662E+00    0.872E+00
DAV:  12    -0.393237431269E+03    0.16695E-01   -0.97432E-01 33848   0.878E+00    0.121E+01
DAV:  13    -0.393234997463E+03    0.24338E-02   -0.55485E-01 32456   0.544E+00    0.115E+01
DAV:  14    -0.393245262592E+03   -0.10265E-01   -0.74728E-02 33968   0.253E+00    0.726E+00
DAV:  15    -0.393270915470E+03   -0.25653E-01   -0.47885E-02 34216   0.145E+00    0.414E+00
DAV:  16    -0.393252118214E+03    0.18797E-01   -0.43227E-02 32264   0.198E+00    0.247E+00
DAV:  17    -0.393240876676E+03    0.11242E-01   -0.54075E-02 31304   0.235E+00    0.165E+00
DAV:  18    -0.393242416165E+03   -0.15395E-02   -0.18608E-02 33848   0.734E-01    0.128E+00
DAV:  19    -0.393243374130E+03   -0.95797E-03   -0.27251E-03 34552   0.243E-01    0.806E-01
DAV:  20    -0.393244373970E+03   -0.99984E-03   -0.18952E-03 35784   0.289E-01    0.621E-01
DAV:  21    -0.393245268082E+03   -0.89411E-03   -0.20164E-03 29056   0.281E-01    0.462E-01
DAV:  22    -0.393245359289E+03   -0.91206E-04   -0.18662E-03 28568   0.390E-01    0.334E-01
DAV:  23    -0.393245227159E+03    0.13213E-03   -0.85329E-04 31784   0.274E-01    0.391E-01
DAV:  24    -0.393245305888E+03   -0.78730E-04   -0.30370E-04 28752   0.125E-01    0.460E-01
DAV:  25    -0.393245335217E+03   -0.29329E-04   -0.55384E-05 19424   0.650E-02    0.319E-01
DAV:  26    -0.393245361140E+03   -0.25923E-04   -0.52341E-05 18440   0.658E-02    0.121E-01
DAV:  27    -0.393245374070E+03   -0.12931E-04   -0.94438E-05 22592   0.953E-02    0.973E-02
DAV:  28    -0.393245380450E+03   -0.63794E-05   -0.29661E-05 20848   0.438E-02
   1 F= -.39324538E+03 E0= -.39324538E+03  d E =-.364347E-14  mag=     6.0001
  in kB      94.68641    95.36028    94.53594    -0.29655    -0.08827    -0.11126
  external pressure =       94.86 kB  Pullay stress =        0.00 kB

S575 at 10 GPa, as DFT relaxed it:
P1; a 4.672, b 7.320, c 8.540, α 77.2, β 74.7, γ 75.7
Eu 0.941 0.731 0.068
As 0.958 0.485 0.469
As 0.968 0.056 0.674
As 0.288 0.597 0.700
W 0.597 0.377 0.198
W 0.664 0.923 0.409
W 0.296 0.174 0.942
O 0.749 0.928 0.621
O 0.262 0.013 0.497
O 0.436 0.434 0.838
O 0.159 0.975 0.057
O 0.990 0.535 0.665
O 0.568 0.878 0.233
O 0.165 0.799 0.785
O 0.880 0.474 0.279
O 0.409 0.233 0.129
O 0.819 0.128 0.311
O 0.803 0.284 0.576
O 0.340 0.383 0.410
O 0.715 0.053 0.877
O 0.936 0.354 0.012
O 0.022 0.724 0.372
O 0.215 0.159 0.747
O 0.459 0.608 0.094
O 0.551 0.641 0.525
Eu has 6 O at 2.15–2.57 Å; As has 4 or 6 O at 1.64–2.02 Å; W has 6 O at 1.73–2.21 Å.

VASP's OSZICAR for S575 at 10 GPa, and the stress from its OUTCAR, to which the script adds a correction for the finite basis (the Pulay stress):
       N       E                     dE             d eps       ncg     rms          rms(c)
DAV:   1     0.474130807734E+04    0.47413E+04   -0.94000E+04 30080   0.593E+03
DAV:   2     0.992529095489E+03   -0.37488E+04   -0.33859E+04 20048   0.174E+03
DAV:   3    -0.307720458185E+03   -0.13002E+04   -0.11867E+04 23072   0.534E+02
DAV:   4    -0.487223457679E+03   -0.17950E+03   -0.17394E+03 23680   0.209E+02
DAV:   5    -0.497311302163E+03   -0.10088E+02   -0.98960E+01 25808   0.529E+01
DAV:   6    -0.497739089634E+03   -0.42779E+00   -0.42466E+00 27384   0.100E+01    0.958E+01
DAV:   7    -0.401100458194E+03    0.96639E+02   -0.32516E+01 28440   0.355E+01    0.839E+01
DAV:   8    -0.392607610642E+03    0.84928E+01   -0.47981E+01 29072   0.378E+01    0.711E+01
DAV:   9    -0.393248923214E+03   -0.64131E+00   -0.12867E+01 25272   0.416E+01    0.477E+01
DAV:  10    -0.393193044947E+03    0.55878E-01   -0.23156E+00 26808   0.105E+01    0.193E+01
DAV:  11    -0.393304473878E+03   -0.11143E+00   -0.99700E-01 27736   0.935E+00    0.105E+01
DAV:  12    -0.393297645939E+03    0.68279E-02   -0.72819E-01 29776   0.620E+00    0.133E+01
DAV:  13    -0.393258428087E+03    0.39218E-01   -0.40074E-01 28728   0.628E+00    0.103E+01
DAV:  14    -0.393287021399E+03   -0.28593E-01   -0.75620E-02 26424   0.332E+00    0.443E+00
DAV:  15    -0.393261822737E+03    0.25199E-01   -0.10957E-01 28416   0.454E+00    0.343E+00
DAV:  16    -0.393250074140E+03    0.11749E-01   -0.74019E-02 29688   0.178E+00    0.912E-01
DAV:  17    -0.393249872374E+03    0.20177E-03   -0.12276E-02 30352   0.821E-01    0.128E+00
DAV:  18    -0.393250079475E+03   -0.20710E-03   -0.32213E-03 31512   0.354E-01    0.999E-01
DAV:  19    -0.393250192374E+03   -0.11290E-03   -0.19315E-03 28232   0.457E-01    0.659E-01
DAV:  20    -0.393249986389E+03    0.20599E-03   -0.17337E-03 27752   0.285E-01    0.246E-01
DAV:  21    -0.393250025155E+03   -0.38766E-04   -0.12135E-03 27976   0.261E-01    0.247E-01
DAV:  22    -0.393250115664E+03   -0.90509E-04   -0.30879E-04 24568   0.831E-02    0.160E-01
DAV:  23    -0.393250193949E+03   -0.78285E-04   -0.94273E-05 16808   0.107E-01    0.166E-01
DAV:  24    -0.393250287142E+03   -0.93193E-04   -0.40595E-04 21800   0.156E-01    0.176E-01
DAV:  25    -0.393250255877E+03    0.31265E-04   -0.27446E-04 22688   0.167E-01    0.136E-01
DAV:  26    -0.393250277210E+03   -0.21333E-04   -0.71708E-05 19616   0.819E-02    0.873E-02
DAV:  27    -0.393250280156E+03   -0.29455E-05   -0.13127E-05 12808   0.205E-02
   1 F= -.39325028E+03 E0= -.39325028E+03  d E =-.238316E-41  mag=     6.0004
  in kB      95.61876    95.85572    95.93445    -0.18446     0.29303    -0.17863
  external pressure =       95.80 kB  Pullay stress =        0.00 kB

P5 at 10 GPa, as DFT relaxed it:
P1; a 6.553, b 6.784, c 6.982, α 85.3, β 85.0, γ 61.4
Eu 0.516 0.007 0.398
As 0.557 0.480 0.681
As 0.047 0.476 0.248
As 0.541 0.499 0.227
W 0.016 0.982 0.264
W 0.039 0.485 0.757
W 0.429 0.918 0.889
O 0.538 0.370 0.479
O 0.552 0.604 0.986
O 0.812 0.757 0.789
O 0.350 0.386 0.196
O 0.532 0.004 0.068
O 0.761 0.226 0.161
O 0.071 0.526 0.493
O 0.311 0.505 0.807
O 0.127 0.187 0.332
O 0.879 0.970 0.487
O 0.148 0.978 0.977
O 0.478 0.755 0.640
O 0.974 0.758 0.166
O 0.035 0.398 0.015
O 0.331 0.769 0.311
O 0.334 0.149 0.700
O 0.846 0.337 0.720
O 0.743 0.581 0.310
Eu has 9 O at 2.29–2.64 Å; As has 4 or 6 O at 1.69–1.90 Å; W has 6 O at 1.73–2.27 Å.

VASP's OSZICAR for P5 at 10 GPa, and the stress from its OUTCAR, to which the script adds a correction for the finite basis (the Pulay stress):
       N       E                     dE             d eps       ncg     rms          rms(c)
DAV:   1     0.474848353064E+04    0.47485E+04   -0.93525E+04 34792   0.590E+03
DAV:   2     0.995108361497E+03   -0.37534E+04   -0.33927E+04 23352   0.174E+03
DAV:   3    -0.308333441354E+03   -0.13034E+04   -0.11889E+04 26856   0.534E+02
DAV:   4    -0.486503050733E+03   -0.17817E+03   -0.17290E+03 27472   0.209E+02
DAV:   5    -0.496441387873E+03   -0.99383E+01   -0.97552E+01 29624   0.528E+01
DAV:   6    -0.496881658419E+03   -0.44027E+00   -0.43712E+00 31648   0.102E+01    0.945E+01
DAV:   7    -0.400576267443E+03    0.96305E+02   -0.32059E+01 32704   0.359E+01    0.836E+01
DAV:   8    -0.392289329092E+03    0.82869E+01   -0.45311E+01 34024   0.372E+01    0.700E+01
DAV:   9    -0.393057590997E+03   -0.76826E+00   -0.16099E+01 30072   0.493E+01    0.466E+01
DAV:  10    -0.392911247907E+03    0.14634E+00   -0.28777E+00 32040   0.965E+00    0.204E+01
DAV:  11    -0.392816291912E+03    0.94956E-01   -0.79603E-01 32416   0.613E+00    0.855E+00
DAV:  12    -0.392738931786E+03    0.77360E-01   -0.64980E-01 32840   0.841E+00    0.112E+01
DAV:  13    -0.392781037983E+03   -0.42106E-01   -0.18655E-01 30800   0.220E+00    0.972E+00
DAV:  14    -0.392809531447E+03   -0.28493E-01   -0.84286E-02 33824   0.289E+00    0.534E+00
DAV:  15    -0.392807477089E+03    0.20544E-02   -0.43291E-02 31256   0.255E+00    0.583E+00
DAV:  16    -0.392790061374E+03    0.17416E-01   -0.74577E-02 33832   0.217E+00    0.415E+00
DAV:  17    -0.392780243872E+03    0.98175E-02   -0.38406E-02 31576   0.256E+00    0.105E+00
DAV:  18    -0.392780786711E+03   -0.54284E-03   -0.20501E-02 32376   0.786E-01    0.106E+00
DAV:  19    -0.392783020963E+03   -0.22343E-02   -0.37727E-03 36920   0.456E-01    0.742E-01
DAV:  20    -0.392784978412E+03   -0.19574E-02   -0.25348E-03 31384   0.311E-01    0.509E-01
DAV:  21    -0.392787264576E+03   -0.22862E-02   -0.11972E-02 28904   0.727E-01    0.344E-01
DAV:  22    -0.392787500386E+03   -0.23581E-03   -0.90083E-04 29112   0.191E-01    0.226E-01
DAV:  23    -0.392787476015E+03    0.24370E-04   -0.16377E-04 29304   0.124E-01    0.189E-01
DAV:  24    -0.392787705339E+03   -0.22932E-03   -0.87988E-04 27192   0.263E-01    0.137E-01
DAV:  25    -0.392787731407E+03   -0.26067E-04   -0.35113E-04 27096   0.156E-01    0.948E-02
DAV:  26    -0.392787777237E+03   -0.45831E-04   -0.64073E-05 21664   0.677E-02    0.150E-01
DAV:  27    -0.392787814488E+03   -0.37251E-04   -0.18751E-05 16296   0.557E-02    0.794E-02
DAV:  28    -0.392787849392E+03   -0.34904E-04   -0.20823E-05 18064   0.541E-02    0.406E-02
DAV:  29    -0.392787886090E+03   -0.36698E-04   -0.21101E-05 14888   0.495E-02    0.407E-02
DAV:  30    -0.392787916177E+03   -0.30087E-04   -0.27629E-05 17112   0.468E-02    0.478E-02
DAV:  31    -0.392787929199E+03   -0.13022E-04   -0.72075E-06 11760   0.245E-02    0.396E-02
DAV:  32    -0.392787961127E+03   -0.31928E-04   -0.34442E-05 16216   0.590E-02    0.270E-02
DAV:  33    -0.392787997428E+03   -0.36301E-04   -0.91832E-05 19968   0.870E-02    0.311E-02
DAV:  34    -0.392788017499E+03   -0.20071E-04   -0.43804E-05 18256   0.580E-02    0.291E-02
DAV:  35    -0.392788024535E+03   -0.70360E-05   -0.93897E-06 12536   0.228E-02
   1 F= -.39278802E+03 E0= -.39278802E+03  d E =-.879748E-31  mag=     5.9996
  in kB      97.16692    97.11336    97.28969     0.32338    -0.20810    -0.06251
  external pressure =       97.19 kB  Pullay stress =        0.00 kB

EuAsO4 at 10 GPa, as DFT relaxed it:
I41/a (origin choice 1); a 4.974, b 4.974, c 11.060, α 90.0, β 90.0, γ 90.0
Eu 4a 0.000 0.000 0.000
As 4b 0.500 0.500 0.000
O 16f 0.254 0.646 0.082
Eu has 8 O at 2.35–2.36 Å; As has 4 O at 1.68 Å.

VASP's OSZICAR for EuAsO4 at 10 GPa, and the stress from its OUTCAR, to which the script adds a correction for the finite basis (the Pulay stress):
       N       E                     dE             d eps       ncg     rms          rms(c)
DAV:   1     0.205686322945E+04    0.20569E+04   -0.47386E+04 19840   0.567E+03
DAV:   2     0.442314644598E+03   -0.16145E+04   -0.14285E+04 13120   0.138E+03
DAV:   3    -0.115633533004E+03   -0.55795E+03   -0.48627E+03 16528   0.404E+02
DAV:   4    -0.208239677801E+03   -0.92606E+02   -0.89342E+02 17168   0.177E+02
DAV:   5    -0.214689219582E+03   -0.64495E+01   -0.63156E+01 21416   0.522E+01
DAV:   6    -0.215135758539E+03   -0.44654E+00   -0.44373E+00 24168   0.105E+01    0.670E+01
DAV:   7    -0.181029402666E+03    0.34106E+02   -0.24596E+01 21976   0.433E+01    0.556E+01
DAV:   8    -0.180521533724E+03    0.50787E+00   -0.13817E+01 24304   0.293E+01    0.641E+01
DAV:   9    -0.180772983291E+03   -0.25145E+00   -0.14163E+00 19808   0.702E+00    0.734E+01
DAV:  10    -0.181036724953E+03   -0.26374E+00   -0.32129E+00 23224   0.192E+01    0.570E+01
DAV:  11    -0.180778174333E+03    0.25855E+00   -0.29985E+00 19984   0.167E+01    0.531E+01
DAV:  12    -0.180853142796E+03   -0.74968E-01   -0.29403E-01 20592   0.430E+00    0.353E+01
DAV:  13    -0.180889270869E+03   -0.36128E-01   -0.86972E-02 24168   0.349E+00    0.352E+01
DAV:  14    -0.180900335082E+03   -0.11064E-01   -0.45034E-02 22608   0.246E+00    0.309E+01
DAV:  15    -0.180887921136E+03    0.12414E-01   -0.20390E-02 23488   0.143E+00    0.266E+01
DAV:  16    -0.180886818039E+03    0.11031E-02   -0.65491E-03 22184   0.469E-01    0.270E+01
DAV:  17    -0.180883732582E+03    0.30855E-02   -0.19105E-03 24328   0.528E-01    0.246E+01
DAV:  18    -0.180871051584E+03    0.12681E-01   -0.16662E-02 22040   0.217E+00    0.127E+01
DAV:  19    -0.180863171620E+03    0.78800E-02   -0.13764E-02 23160   0.155E+00    0.723E+00
DAV:  20    -0.180860402176E+03    0.27694E-02   -0.63973E-03 22832   0.874E-01    0.456E+00
DAV:  21    -0.180860914059E+03   -0.51188E-03   -0.11533E-03 19768   0.339E-01    0.461E+00
DAV:  22    -0.180858900598E+03    0.20135E-02   -0.25854E-03 20936   0.126E+00    0.246E+00
DAV:  23    -0.180858742910E+03    0.15769E-03   -0.24905E-03 23000   0.650E-01    0.135E+00
DAV:  24    -0.180860056710E+03   -0.13138E-02   -0.18250E-03 23792   0.948E-01    0.699E-01
DAV:  25    -0.180861578979E+03   -0.15223E-02   -0.28716E-03 22808   0.908E-01    0.869E-01
DAV:  26    -0.180863007239E+03   -0.14283E-02   -0.12730E-03 23808   0.455E-01    0.127E+00
DAV:  27    -0.180864759546E+03   -0.17523E-02   -0.11599E-03 20256   0.765E-01    0.502E-01
DAV:  28    -0.180865876277E+03   -0.11167E-02   -0.12965E-03 20592   0.721E-01    0.123E+00
DAV:  29    -0.180866363898E+03   -0.48762E-03   -0.53854E-04 20976   0.360E-01    0.144E+00
DAV:  30    -0.180866526544E+03   -0.16265E-03   -0.14385E-04 19568   0.117E-01    0.106E+00
DAV:  31    -0.180866641291E+03   -0.11475E-03   -0.12257E-04 19560   0.252E-01    0.581E-01
DAV:  32    -0.180866682351E+03   -0.41060E-04   -0.73626E-05 20976   0.945E-02    0.387E-01
DAV:  33    -0.180866701264E+03   -0.18913E-04   -0.21015E-05 15824   0.746E-02    0.126E-01
DAV:  34    -0.180866706391E+03   -0.51261E-05   -0.95174E-06 13768   0.538E-02    0.277E-02
DAV:  35    -0.180866708568E+03   -0.21774E-05   -0.97015E-06 11448   0.328E-02
   1 F= -.18086671E+03 E0= -.18086671E+03  d E =-.363281E-19  mag=    12.0000
  in kB      95.32306    95.32306    95.28440    -0.00195    -0.00000    -0.00000
  external pressure =       95.31 kB  Pullay stress =        0.00 kB

As2O5 at 10 GPa, as DFT relaxed it:
P-1; a 4.609, b 7.068, c 8.988, α 101.9, β 99.7, γ 109.0
As 2i 0.402 0.417 0.755
As 2i 0.916 0.285 0.008
As 2i 0.156 0.004 0.766
As 2i 0.543 0.262 0.433
O 2i 0.157 0.218 0.373
O 2i 0.905 0.058 0.883
O 2i 0.306 0.351 0.128
O 2i 0.654 0.364 0.629
O 2i 0.109 0.465 0.890
O 2i 0.514 0.247 0.877
O 2i 0.395 0.957 0.625
O 2i 0.086 0.180 0.659
O 2i 0.717 0.151 0.128
O 2i 0.237 0.541 0.629
As has 4 or 6 O at 1.66–2.02 Å.

VASP's OSZICAR for As2O5 at 10 GPa, and the stress from its OUTCAR, to which the script adds a correction for the finite basis (the Pulay stress):
       N       E                     dE             d eps       ncg     rms          rms(c)
DAV:   1    -0.262822623751E+03   -0.26282E+03   -0.58554E+00 15031   0.179E+01    0.231E+00
DAV:   2    -0.262834585331E+03   -0.11962E-01   -0.43290E-01 14592   0.379E+00    0.122E+00
DAV:   3    -0.262831028872E+03    0.35565E-02   -0.61390E-02 16975   0.176E+00    0.394E-01
DAV:   4    -0.262830434630E+03    0.59424E-03   -0.63914E-03 15304   0.737E-01    0.209E-01
DAV:   5    -0.262830336834E+03    0.97796E-04   -0.20443E-03 18280   0.514E-01    0.308E-02
DAV:   6    -0.262830386381E+03   -0.49547E-04   -0.50589E-04 13392   0.257E-01    0.177E-02
DAV:   7    -0.262830418486E+03   -0.32105E-04   -0.16424E-04 13184   0.122E-01    0.772E-03
DAV:   8    -0.262830424445E+03   -0.59596E-05   -0.55485E-05  9335   0.694E-02
   1 F= -.26283042E+03 E0= -.26283042E+03  d E =-.147669E-31
  in kB      96.93891    97.13199    97.16276     0.08971     0.10427    -0.07462
  external pressure =       97.08 kB  Pullay stress =        0.00 kB

WO3 at 10 GPa, as DFT relaxed it:
P21/c; a 5.139, b 4.752, c 7.262, α 90.0, β 95.8, γ 90.0
W 4e 0.243 0.257 0.209
O 4e 0.752 0.893 0.012
O 4e 0.562 0.071 0.319
O 4e 0.926 0.437 0.182
W has 6 O at 1.75–2.13 Å.

VASP's OSZICAR for WO3 at 10 GPa, and the stress from its OUTCAR, to which the script adds a correction for the finite basis (the Pulay stress):
       N       E                     dE             d eps       ncg     rms          rms(c)
DAV:   1    -0.319342987331E+03   -0.31934E+03   -0.45907E+00  5268   0.150E+01    0.902E+01
DAV:   2    -0.318450881142E+03    0.89211E+00   -0.17176E+00  6432   0.131E+01    0.493E+01
DAV:   3    -0.318591084745E+03   -0.14020E+00   -0.67840E-01  6194   0.758E+00    0.158E+01
DAV:   4    -0.318424352200E+03    0.16673E+00   -0.21388E-01  6232   0.440E+00    0.290E-01
DAV:   5    -0.318429384871E+03   -0.50327E-02   -0.29845E-02  5610   0.101E+00    0.923E-01
DAV:   6    -0.318429553511E+03   -0.16864E-03   -0.19471E-03  6336   0.297E-01    0.860E-01
DAV:   7    -0.318429557774E+03   -0.42627E-05   -0.12223E-04  6154   0.793E-02    0.256E-01
DAV:   8    -0.318429549476E+03    0.82984E-05   -0.88354E-06  3408   0.243E-02    0.239E-02
DAV:   9    -0.318429549606E+03   -0.12996E-06   -0.23769E-06  2914   0.195E-02
   1 F= -.31842955E+03 E0= -.31842955E+03  d E =-.309207E-17
  in kB      94.75384    94.70889    94.32683     0.00000     0.00000    -0.31882
  external pressure =       94.60 kB  Pullay stress =        0.00 kB
